# Phonons of MoO2 in DFT: Sr2Eu2MnMo12Pb7O36

Calculated with VASP (r²SCAN+rVV10) and phonopy.

## The displacements

| Run | Atom | Displacement (Å) | Energy above the undisplaced cell (meV) | Restoring force over displacement (eV/Å²) | Electronic steps |
| --- | --- | --- | --- | --- | --- |
| 1 | O 1 | −0.0200 0.0000 0.0000 | 3.71 | 16.968 | 15 |
| 2 | O 1 | 0.0097 0.0000 0.0175 | 2.43 | 13.314 | 13 |
| 3 | O 1 | 0.0099 0.0174 −0.0000 | 5.17 | 26.658 | 13 |
| 4 | O 33 | −0.0200 0.0000 0.0000 | 2.50 | 12.770 | 13 |
| 5 | O 33 | 0.0097 0.0000 0.0175 | 2.44 | 12.291 | 13 |
| 6 | O 33 | 0.0099 0.0174 −0.0000 | 1.57 | 8.314 | 13 |
| 7 | Mo 65 | −0.0200 0.0000 0.0000 | 6.03 | 29.177 | 13 |
| 8 | Mo 65 | 0.0097 0.0000 0.0175 | 6.70 | 32.143 | 13 |
| 9 | Mo 65 | 0.0099 0.0174 −0.0000 | 5.15 | 25.279 | 13 |
| 10 | O 1 | 0.0200 0.0000 −0.0000 | 3.15 | 17.621 | 13 |
| 11 | O 1 | −0.0097 0.0000 −0.0175 | 2.85 | 13.311 | 15 |
| 12 | O 1 | −0.0099 −0.0174 0.0000 | 5.33 | 26.163 | 13 |
| 13 | O 33 | 0.0200 0.0000 −0.0000 | 2.52 | 12.632 | 13 |
| 14 | O 33 | −0.0097 0.0000 −0.0175 | 2.42 | 12.299 | 13 |
| 15 | O 33 | −0.0099 −0.0174 0.0000 | 1.70 | 8.305 | 13 |
| 16 | Mo 65 | 0.0200 0.0000 −0.0000 | 5.71 | 29.796 | 13 |
| 17 | Mo 65 | −0.0097 0.0000 −0.0175 | 5.90 | 31.093 | 13 |
| 18 | Mo 65 | −0.0099 −0.0174 0.0000 | 4.89 | 25.204 | 13 |

## The run that the report quotes

```
DAV:   7    -0.142967093956E+04   -0.13756E-02   -0.17235E-02 22072   0.773E-01    0.412E-01
DAV:   8    -0.142967170784E+04   -0.76828E-03   -0.69955E-03 22712   0.514E-01    0.309E-01
DAV:   9    -0.142967041085E+04    0.12970E-02   -0.24080E-03 22176   0.318E-01    0.987E-02
DAV:  10    -0.142967063724E+04   -0.22638E-03   -0.84518E-04 22064   0.106E-01    0.710E-02
DAV:  11    -0.142967064701E+04   -0.97738E-05   -0.15923E-04 22480   0.698E-02    0.505E-02
DAV:  12    -0.142967064167E+04    0.53417E-05   -0.44564E-05 20280   0.413E-02    0.291E-02
DAV:  13    -0.142967064322E+04   -0.15501E-05   -0.15005E-05 12792   0.263E-02
   1 F= -.14296706E+04 E0= -.14296280E+04  d E =-.852889E-01
```

```
  FREE ENERGIE OF THE ION-ELECTRON SYSTEM (eV)
  ---------------------------------------------------
  free  energy   TOTEN  =     -1429.67064322 eV

  energy  without entropy=    -1429.58535428  energy(sigma->0) =    -1429.62799875
 POSITION                                       TOTAL-FORCE (eV/Angst)
 -----------------------------------------------------------------------------------
      4.49145      6.25444      5.45639         0.009513     -0.005719      0.000580
     -6.54669      1.38471      5.47874         0.063150      0.015548     -0.016582
     -1.02762      6.25444      5.46756         0.009260     -0.006933      0.005202
     -1.02762      1.38471      5.46756         0.013755      0.002664     -0.001523
      1.78348      6.25444      0.59979         0.011863     -0.006083      0.002884
     -9.25466      1.38471      0.62214         0.013855     -0.002819      0.000252
     -3.73559      6.25444      0.61096         0.011582     -0.004556      0.000613
     -3.73559      1.38471      0.61096         0.011355     -0.002388     -0.000764
     -2.43316      5.91989      7.90145         0.013445     -0.001495      0.004636
     -2.43316      1.05016      7.90145         0.011566      0.004919      0.001209
      3.08591      5.91989      7.89027         0.011161      0.004078      0.000484
      3.08591      1.05016      7.89027         0.064500     -0.029022     -0.032507
     -5.14114      5.91989      3.04485         0.011692      0.003142     -0.000015
     -5.14114      1.05016      3.04485         0.009896      0.002208      0.002016
      0.37793      5.91989      3.03368         0.013240      0.004198     -0.001812
      0.37793      1.05016      3.03368         0.013897      0.003695     -0.001647
      5.03802      8.68931      6.67952        -0.020084     -0.002937      0.001413
      5.03802      3.81958      6.67952        -0.015398     -0.005257      0.000006
     -0.48105      8.68931      6.69070         0.146555     -0.094147     -0.006744
     -0.48105      3.81958      6.69070        -0.008604     -0.004428      0.000469
      2.33005      8.68931      1.82292        -0.011224     -0.005973     -0.000631
      2.33005      3.81958      1.82292        -0.011161     -0.004928     -0.000343
     -3.18902      8.68931      1.83410        -0.010305     -0.006176     -0.001518
     -3.18902      3.81958      1.83410        -0.011554     -0.005130     -0.000582
      9.15154      8.35476      9.10223        -0.019259     -0.003849     -0.001127
     -1.88659      3.48503      9.12459        -0.011674      0.004331      0.000998
      3.63248      8.35476      9.11341        -0.012821      0.003789      0.000560
      3.63248      3.48503      9.11341        -0.011201      0.007902      0.001392
      6.44357      8.35476      4.24563        -0.012757      0.002982     -0.005459
     -4.59457      3.48503      4.26799        -0.018581     -0.002433      0.001863
      0.92450      8.35476      4.25681        -0.012996      0.008226      0.005028
      0.92450      3.48503      4.25681        -0.018022      0.004425      0.001318
      6.28840      8.78920      9.25948        -0.003323      0.002728      0.003174
      6.28840      3.91946      9.25948        -0.000078      0.003162     -0.001570
      0.76933      8.78920      9.27065         0.013144     -0.009108     -0.001222
      0.76933      3.91946      9.27065         0.004937     -0.000391     -0.004083
      3.58042      8.78920      4.40288        -0.002081      0.004508     -0.001015
      3.58042      3.91946      4.40288        -0.002617      0.001712     -0.000391
     -1.93864      8.78920      4.41405         0.043308     -0.008982     -0.009169
     -1.93864      3.91946      4.41405        -0.002228      0.004245     -0.002259
      7.69395      8.25487      6.82559         0.036634      0.008418     -0.013669
     -3.34419      3.38514      6.84794         0.000430     -0.005390     -0.003726
      2.17488      8.25487      6.83677        -0.003416     -0.001810     -0.001362
      2.17488      3.38514      6.83677        -0.003201      0.001789      0.001816
      4.98597      8.25487      1.96899         0.000165     -0.001436     -0.003707
     -6.05217      3.38514      1.99134         0.001624     -0.004468      0.001401
     -0.53310      8.25487      1.98017        -0.000492     -0.002483     -0.002709
     -0.53310      3.38514      1.98017        -0.002291     -0.004414     -0.001102
      5.94905      6.35433      7.73303        -0.004114     -0.000452      0.002399
     -5.08909      1.48460      7.75539         0.008713      0.013968     -0.011559
      0.42998      6.35433      7.74421        -0.000822      0.010246     -0.003229
      0.42998      1.48460      7.74421        -0.008353      0.006259      0.007358
      3.24107      6.35433      2.87643        -0.002425      0.000279      0.001311
     -7.79706      1.48460      2.89879         0.005953      0.008058     -0.000938
     -2.27799      6.35433      2.88761         0.000758      0.005363      0.002728
     -2.27799      1.48460      2.88761        -0.000324      0.003161      0.001930
     -3.68354      5.82000      5.32150        -0.002869     -0.006403     -0.000723
     -3.68354      0.95027      5.32150        -0.004145     -0.007734      0.003111
      1.83553      5.82000      5.31032        -0.002276     -0.001947     -0.004513
      1.83553      0.95027      5.31032         0.043090     -0.012308     -0.005715
     -6.39152      5.82000      0.46490         0.002129     -0.004706      0.002641
     -6.39152      0.95027      0.46490        -0.001023     -0.002380      0.002286
     -0.87245      5.82000      0.45372         0.000246     -0.003126      0.001705
     -0.87245      0.95027      0.45372        -0.000902     -0.000832      0.003300
      8.93062      9.70055      6.23927        -0.590877      0.069618     -0.044812
     -2.12752      4.83082      6.26166         0.005599     -0.001016     -0.024345
      3.39155      9.70055      6.25049         0.005689     -0.012912     -0.026740
      3.39155      4.83082      6.25049         0.004990     -0.005150     -0.028813
      6.20264      9.70055      1.38271        -0.000189     -0.012517     -0.031196
     -4.83550      4.83082      1.40506         0.005347     -0.005227     -0.022938
      0.68357      9.70055      1.39389         0.003328     -0.010442     -0.026629
      0.68357      4.83082      1.39389         0.005948     -0.007332     -0.026086
      7.50507      7.34352      8.67320         0.014282      0.047444     -0.074698
     -3.53307      2.47378      8.69555         0.005958      0.006087     -0.025411
      1.98600      7.34352      8.68437         0.006358      0.012547     -0.020888
      1.98600      2.47378      8.68437         0.009063     -0.015201     -0.040414
      4.79709      7.34352      3.81660         0.006174      0.007523     -0.028773
     -6.24104      2.47378      3.83895         0.008706      0.033744     -0.060294
     -0.72198      7.34352      3.82778         0.014005     -0.007335     -0.024530
     -0.72198      2.47378      3.82778         0.005759      0.004786     -0.031263
      4.73238      4.90865      8.31931        -0.003743      0.008139      0.026157
     -6.30576      0.03891      8.34166         0.024722      0.044992      0.160108
     -0.78669      4.90865      8.33049        -0.012049      0.006477      0.025999
     -0.78669      0.03891      8.33049         0.006553      0.009935      0.019974
      2.02441      4.90865      3.46271        -0.001433      0.007188      0.028621
     -9.01373      0.03891      3.48507        -0.019700      0.026694      0.097919
     -3.49466      4.90865      3.47389        -0.005011      0.010552      0.023030
     -3.49466      0.03891      3.47389         0.001102      0.010076      0.021938
      6.13793      7.26569      5.88542         0.045880      0.032971      0.048684
     -4.90021      2.39595      5.90778         0.035733      0.036796      0.036195
      0.61886      7.26569      5.89660         0.036644     -0.065265      0.007430
      0.61886      2.39595      5.89660         0.046083     -0.075944      0.011464
      3.42995      7.26569      1.02882        -0.001778     -0.006520      0.030942
     -7.60819      2.39595      1.05118        -0.004547     -0.008936      0.026580
     -2.08912      7.26569      1.04000        -0.005012     -0.007935      0.024060
     -2.08912      2.39595      1.04000        -0.002377     -0.007197      0.026557
 -----------------------------------------------------------------------------------
    total drift:                                0.002776      0.000232      0.004382
```

## Frequencies at the wave vectors that the supercell holds, in THz

(0.500, 0.000, 0.000): 4.03 4.03 5.70 5.70 6.47 6.47 7.30 7.30 7.68 7.68 9.47 9.47 9.74 9.74 10.23 10.23 10.86 10.86 12.41 12.41 12.79 12.79 13.93 13.93 14.88 14.88 15.48 15.48 16.00 16.00 18.17 18.17 22.37 22.37 22.86 22.86

(0.250, 0.500, 0.000): 4.07 4.07 4.35 4.35 6.53 6.53 7.14 7.14 7.69 7.69 9.62 9.62 9.82 9.82 10.70 10.70 11.13 11.13 12.27 12.27 12.95 12.95 13.84 13.84 14.71 14.71 15.25 15.25 16.40 16.40 17.43 17.43 22.05 22.05 22.61 22.61

(−0.250, 0.500, 0.500): 4.26 4.31 5.17 5.39 6.67 6.82 7.10 7.38 7.77 8.52 9.13 9.34 9.40 9.42 9.97 10.32 10.85 10.93 11.84 12.54 13.06 13.53 13.83 13.92 14.41 14.45 15.11 15.29 15.98 16.53 16.98 17.06 21.75 21.85 22.62 22.67

(0.500, 0.000, 0.500): 4.26 4.26 5.98 5.98 6.45 6.45 6.91 6.91 8.23 8.23 9.12 9.12 9.68 9.68 10.00 10.00 11.49 11.49 11.87 11.87 13.22 13.22 14.09 14.09 14.54 14.54 15.08 15.08 16.72 16.72 17.19 17.19 22.06 22.06 22.42 22.42

(0.000, 0.000, 0.500): 4.31 4.31 5.02 5.02 6.66 6.66 7.11 7.11 8.41 8.41 8.59 8.59 9.56 9.56 9.93 9.93 10.93 10.93 12.09 12.09 13.54 13.54 13.67 13.67 14.67 14.67 14.83 14.83 16.30 16.30 17.18 17.18 21.56 21.56 22.67 22.67
